# A search for hops corrected by DFT for ReMo5: BaReMo5

Its self-consistent runs, the preliminary ones and those for corrections included. Energies and band edges depend on the cutoff and k-points, and different programs and functionals share no zero
| Program | Functional | Cutoff (eV) | Cell | Å³/atom | k-points | Energy (eV) | Pressure (GPa) | Largest force (eV/Å) |
| --- | --- | --- | --- | --- | --- | --- | --- | --- |
| VASP | r2scan+rvv10 | 600 | Mo44Re9 | 15.676 | 24 | −1653.65350 | −1.931 | 0.4115 |
| VASP | r2scan+rvv10 | 600 | Mo44Re9 | 15.676 | 24 | −1653.71350 | −1.773 | 0.2297 |
| VASP | r2scan+rvv10 | 600 | Mo44Re9 | 15.676 | 24 | −1653.73279 | −1.828 | 0.0587 |
| VASP | r2scan+rvv10 | 600 | Mo44Re9 | 15.676 | 24 | −1653.60406 | −1.808 | 0.3804 |
| VASP | r2scan+rvv10 | 600 | Mo44Re9 | 15.676 | 24 | −1653.62465 | −1.705 | 0.2673 |
| VASP | r2scan+rvv10 | 600 | Mo44Re9 | 15.676 | 24 | −1653.66604 | −1.740 | 0.0545 |
| VASP | r2scan+rvv10 | 600 | Mo44Re9 | 15.676 | 33 | −1652.55297 | −1.937 | 0.5257 |
| VASP | r2scan+rvv10 | 600 | Mo44Re9 | 15.676 | 33 | −1652.59699 | −1.673 | 0.2367 |
| VASP | r2scan+rvv10 | 600 | Mo44Re9 | 15.676 | 33 | −1652.62633 | −1.671 | 0.1965 |
| VASP | r2scan+rvv10 | 600 | Mo44Re9 | 15.676 | 50 | −1652.66943 | −1.693 | 0.5575 |
| VASP | r2scan+rvv10 | 600 | Mo44Re9 | 15.676 | 50 | −1652.42566 | −1.796 | 0.5972 |
| VASP | r2scan+rvv10 | 600 | Mo44Re9 | 15.676 | 50 | −1652.48767 | −1.523 | 0.2499 |
| VASP | r2scan+rvv10 | 600 | Mo44Re9 | 15.676 | 50 | −1652.52195 | −1.584 | 0.0854 |
| VASP | r2scan+rvv10 | 600 | Mo44Re9 | 15.676 | 50 | −1652.55402 | −1.599 | 0.4902 |
| VASP | r2scan+rvv10 | 600 | Mo44Re9 | 15.676 | 33 | −1652.37474 | −1.804 | 0.7216 |
| VASP | r2scan+rvv10 | 600 | Mo44Re9 | 15.676 | 33 | −1652.45006 | −1.526 | 0.2728 |
| VASP | r2scan+rvv10 | 600 | Mo44Re9 | 15.676 | 33 | −1652.49001 | −1.589 | 0.0839 |
| VASP | r2scan+rvv10 | 600 | Mo44Re9 | 15.676 | 50 | −1652.50913 | −1.604 | 0.2985 |
